# Local structure and the atoms' vibrations: BaTi4Ge8, polymorph S4

BaTi4Ge8 is treated as an alloy, with no charges.

Local structure and the atoms' vibrations of polymorph S4: near contacts, from the learned potential's harmonic phonons
| Pair | Contacts in the primitive cell | Mean length (Å) | Static variance (Å²) | Thermal σ² at 20 K (Å²) | At 300 K | Range of lengths (Å) | Range of σ² at 300 K |
| --- | --- | --- | --- | --- | --- | --- | --- |
| Ti–Ge from 2.56 Å | 100 | 2.739 | 0.0110 | 0.0028 | 0.0070 | 2.556 to 3.018 | 0.0045 to 0.0207 |
| Ti–Ge from 3.29 Å | 2 | 3.290 | 0.0000 | 0.0042 | 0.0165 | 3.290 to 3.290 | 0.0165 to 0.0165 |
| Ge–Ge | 31 | 2.555 | 0.0050 | 0.0023 | 0.0055 | 2.411 to 2.710 | 0.0035 to 0.0148 |
| Ba–Ge | 30 | 3.443 | 0.0459 | 0.0035 | 0.0189 | 3.155 to 3.957 | 0.0082 to 0.0469 |
| Ba–Ba | 6 | 3.726 | 0.0038 | 0.0026 | 0.0128 | 3.676 to 3.858 | 0.0111 to 0.0162 |

The atoms' vibrations in S4, where β is the reduced partition function ratio for a nominal isotope one unit heavier than the element's mean mass
| Element | Kinetic energy at 300 K (meV) | Mean force constant (N/m) | 1000 ln β per mass unit at 300 K | At 600 K |
| --- | --- | --- | --- | --- |
| Ti | 42.37 | 140 | 2.85 | 0.72 |
| Ge | 41.08 | 135 | 1.21 | 0.31 |
| Ba | 39.41 | 70 | 0.18 | 0.04 |

Limits and warnings
The motion is harmonic, so the peaks are symmetric. These values have no error bar of their own. In a shaken cell the potential's harmonic forces are 1.01 times r²SCAN+rVV10's, and σ² goes as the inverse square root of that ratio when cold and as its inverse when hot.

Wall time and hardware
The phonons, the pair distributions and the neutron spectra together, in the learned potential, for S4 (39 atoms in the cell): 47 s on one H100 and 20 CPU cores, both shared with up to five other calculations.
